# The study of a defect for S1: Nb5Ag3Cl28

Its self-consistent runs, the preliminary ones and those for corrections included. Energies and band edges depend on the cutoff and k-points, and different programs and functionals share no zero. A gap that is reported also takes in k-points off these meshes
| Program | Functional | Cutoff (eV) | Cell | Å³/atom | k-points | Energy (eV) | Band edges on its mesh (eV) | Pressure (GPa) | Largest force (eV/Å) |
| --- | --- | --- | --- | --- | --- | --- | --- | --- | --- |
| Our DFT code | r2scan+rvv10 | 500 | Ag3Nb5Cl28 | 25.504 | 7 | −75986.77724 | 3.2308 4.8816 | −0.051 | 0.0404 |
| Our DFT code | r2scan+rvv10 | 500 | Ag3Nb5Cl28 | 25.455 | 7 | −75986.78264 | 3.2548 4.8846 | 0.000 | 0.0016 |
| Our DFT code | r2scan+rvv10 | 500 | Ag3Nb5Cl28 | 25.455 | 26 | −75986.78270 | 3.2458 4.8730 | 0.001 | 0.0017 |
| Our DFT code | r2scan (the frozen core as stored) | 500 | Ag3Nb5Cl28 | 25.455 | 7 | −76017.54216 | 3.2558 4.8876 | 0.786 | 0.0456 |
| Our DFT code | r2scan (the frozen core as stored) | 500 | Ag3Nb5Cl28 | 25.455 | 26 | −76017.54222 | 3.2469 4.8767 | 0.786 | 0.0456 |
| Our DFT code | r2scan (the frozen core as stored) | 500 | Ag3Nb5Cl28 | 25.455 | 26 | −76017.54222 | 3.2469 4.8767 |  |  |
| Our DFT code | hse06 (the frozen core as stored) | 500 | Ag3Nb5Cl28 | 25.455 | 4 | −75838.42036 | 2.6458 5.1730 |  |  |
| Our DFT code | r2scan (the frozen core as stored) | 500 | Ag3Nb5Cl28 | 25.455 | 14 | −76017.54222 | 3.2573 4.8767 | 0.786 | 0.0456 |
| VASP | r2scan | 420 | Ag3Nb5Cl28 | 25.455 | 14 | −404.12894 |  | 1.415 | 0.2139 |
| VASP | r2scan+rvv10 | 420 | Ag3Nb5Cl28 | 25.455 | 14 | −396.09271 |  | 0.653 | 0.2541 |
| Our DFT code | r2scan | 500 | Ag3Nb5Cl28 | 25.455 | 7 | −76017.55813 | 3.2620 4.8941 | 0.821 | 0.0365 |
| Our DFT code | r2scan | 500 | Ag3Nb5Cl28 | 25.455 | 26 | −76017.55818 | 3.2530 4.8831 | 0.821 | 0.0365 |
| Our DFT code | r2scan | 500 | Ag3Nb5Cl28 | 25.455 | 7 | −76017.55813 | 3.2620 4.8941 |  |  |
| Our DFT code | r2scan | 500 | Ag3Nb5Cl28 | 25.455 | 10 | −76017.55812 | 3.2620 4.8832 |  |  |
| VASP | r2scan+rvv10 | 420 | Ag1 | 17.278 | 104 | −21.03347 |  | −1.804 | 0.0000 |
| VASP | r2scan+rvv10 | 420 | Nb1 | 18.044 | 104 | −24.53877 |  | 1.956 | 0.0000 |
| VASP | r2scan+rvv10 (spin) | 420 | O2 | 764.940 | 1 | −11.34130 |  | −0.025 | 1.5171 |
| Our DFT code | r2scan+rvv10 (spin) | 500 | Ag1Cl1 | 21.444 | 16 | −8686.32911 | 7.6884 9.1034 | −1.592 | 0.0000 |
| Our DFT code | r2scan+rvv10 | 500 | Ag1Cl1 | 20.750 | 10 | −8686.33446 | 8.1043 9.6747 | 0.123 | 0.0000 |
| Our DFT code | r2scan+rvv10 | 500 | Ag1Cl1 | 20.750 | 45 | −8686.33622 | 8.2573 9.6741 | 0.096 | 0.0000 |
| Our DFT code | r2scan+rvv10 (spin) | 500 | Nb6Cl30 | 30.411 | 5 | −59912.92967 | 0.4657 2.9924 | −0.778 | 0.1306 |
| Our DFT code | r2scan+rvv10 | 500 | Nb6Cl30 | 25.969 | 5 | −59913.58807 | 2.0011 4.4513 | −0.007 | 0.0087 |
| Our DFT code | r2scan+rvv10 | 500 | Nb6Cl30 | 25.969 | 5 | −59913.58807 | 2.0011 4.4514 | −0.007 | 0.0087 |
| Our DFT code | r2scan+rvv10 | 500 | Nb6Cl30 | 25.969 | 18 | −59913.58890 | 2.0010 4.4514 | −0.008 | 0.0086 |
| Our DFT code | r2scan+rvv10 (spin) | 500 | Ag5Cl6 | 22.174 | 15 | −44515.05994 |  | −1.406 | 0.0871 |
| Our DFT code | r2scan+rvv10 | 500 | Ag5Cl6 | 21.393 | 24 | −44515.06865 |  | 0.059 | 0.0316 |
| Our DFT code | r2scan+rvv10 (spin) | 420 | Ag5Cl6 | 21.393 | 30 | −44515.04355 |  | 0.056 | 0.0263 |
| Our DFT code | r2scan+rvv10 | 420 | Ag5Cl6 | 21.393 | 30 | −44515.04355 |  | 0.055 | 0.0260 |
| Our DFT code | r2scan+rvv10 | 500 | Ag5Cl6 | 21.393 | 129 | −44515.06819 |  | 0.062 | 0.0360 |
| Our DFT code | r2scan+rvv10 (spin) | 420 | Ag5Cl6 | 21.393 | 30 | −44515.01133 |  | 0.144 | 0.0248 |
| Our DFT code | r2scan+rvv10 (spin) | 500 | Nb4Cl12O4 | 25.081 | 8 | −33544.17642 | 1.1369 4.3578 | −0.770 | 0.0597 |
| Our DFT code | r2scan+rvv10 | 500 | Nb4Cl12O4 | 22.898 | 6 | −33544.32566 | 2.1320 5.3169 | −0.043 | 0.0258 |
| Our DFT code | r2scan+rvv10 | 500 | Nb4Cl12O4 | 22.798 | 6 | −33544.32676 | 2.1776 5.3580 | −0.004 | 0.0101 |
| Our DFT code | r2scan+rvv10 | 500 | Nb4Cl12O4 | 22.798 | 18 | −33544.32720 | 2.1851 5.3568 | −0.005 | 0.0113 |
| Our DFT code | r2scan+rvv10 (spin) | 500 | Ag7Cl8 | 21.965 | 4 | −61887.70099 |  | −1.790 | 0.0098 |
| Our DFT code | r2scan+rvv10 | 500 | Ag7Cl8 | 21.161 | 8 | −61887.73423 |  | −0.019 | 0.0003 |
| Our DFT code | r2scan+rvv10 (spin) | 420 | Ag7Cl8 | 21.161 | 8 | −61887.69752 |  | −0.024 | 0.0000 |
| Our DFT code | r2scan+rvv10 | 420 | Ag7Cl8 | 21.161 | 8 | −61887.69753 |  | −0.025 | 0.0012 |
| Our DFT code | r2scan+rvv10 (spin) | 420 | Ag7Cl8 | 21.161 | 8 | −61887.69752 |  | −0.023 | 0.0000 |
| Our DFT code | r2scan+rvv10 (spin) | 420 | Ag7Cl8 | 21.161 | 13 | −61887.69753 |  | −0.023 | 0.0009 |
| Our DFT code | r2scan+rvv10 (spin) | 420 | Ag7Cl8 | 21.161 | 13 | −61887.69753 |  | −0.022 | 0.0003 |
| Our DFT code | r2scan+rvv10 | 500 | Ag7Cl8 | 21.161 | 20 | −61887.70993 |  | 0.029 | 0.0069 |

Its other runs
| Program | Run | Functional | Cutoff or basis | Atoms | k-mesh | Charge | Energy (eV) | Levels round the gap (eV) |
| --- | --- | --- | --- | --- | --- | --- | --- | --- |
| VASP | supercell | pbesol | 300 eV | 72 | one point |  | −317.06890 | 0.902 0.927 2.223 2.227 |
| VASP | supercell | pbesol | 300 eV | 72 | one point | -1 | −319.40815 | 0.779 0.788 2.058 2.130 |
| VASP | supercell | pbesol | 300 eV | 72 | one point | -1 | −319.07430 | 0.768 0.888 2.093 2.151 |
| VASP | supercell | pbesol | 300 eV | 72 | one point | -1 | −318.85975 | 0.953 1.194 2.065 2.128 |
| VASP | supercell | pbesol | 300 eV | 72 | one point | +1 | −320.96691 | 0.677 0.735 0.770 2.145 |
| VASP | supercell | pbesol | 300 eV | 72 | one point | +1 | −320.97492 | 0.678 0.730 0.771 2.146 |
| VASP | supercell | pbesol | 300 eV | 72 | one point | +1 | −320.28127 | 0.970 1.008 1.788 2.009 |
| VASP | supercell | pbesol | 300 eV | 72 | one point | -1 | −319.40023 | 0.773 0.786 2.077 2.140 |
| VASP | supercell | pbesol | 300 eV | 72 | one point |  | −320.21736 | 0.719 0.729 2.126 2.160; 0.741 0.803 0.827 2.126 |
| VASP | supercell | pbesol | 300 eV | 72 | one point |  | −320.22210 | 0.707 0.750 2.132 2.166; 0.767 0.794 0.836 2.132 |
| VASP | supercell | pbesol | 300 eV | 72 | one point |  | −320.21020 | 0.692 0.710 2.131 2.162; 0.717 0.778 0.802 2.131 |
| VASP | supercell | r2scan+rvv10 | 420 eV | 72 | one point |  | −792.21678 | 0.578 0.592 2.180 2.194 |
| VASP | supercell | r2scan+rvv10 | 420 eV | 72 | one point | -1 | −791.28264 | 0.445 0.455 1.999 2.087 |
| VASP | supercell | r2scan+rvv10 | 420 eV | 72 | one point | +1 | −791.58774 | 0.647 0.674 1.794 2.020 |
| VASP | supercell distorted for a carrier | pbesol | 300 eV | 72 | one point | -1 | −319.02327 | 0.843 1.549 2.010 2.102 |
| VASP | supercell distorted for a carrier | pbesol | 300 eV | 72 | one point | -1 | −319.00336 | 0.819 1.504 2.040 2.125 |
| VASP | supercell distorted for a carrier | pbesol | 300 eV | 72 | one point | -1 | −318.69353 | 0.834 1.679 2.050 2.117 |
| VASP | supercell distorted for a carrier | pbesol | 300 eV | 72 | one point | -1 | −319.03557 | 0.821 1.470 2.034 2.117 |
| VASP | supercell distorted for a carrier | pbesol | 300 eV | 72 | one point | -1 | −318.72038 | 0.759 1.533 2.051 2.115 |
| VASP | supercell distorted for a carrier | r2scan+rvv10 | 420 eV | 72 | one point | -1 | −790.83107 | 0.565 1.344 1.935 2.053 |
| VASP | supercell distorted for a carrier | r2scan+rvv10 | 420 eV | 72 | one point | -1 | −790.80769 | 0.562 1.318 1.968 2.074 |
| VASP | supercell | pbesol | 300 eV | 72 | one point | -1 | −319.40636 | 0.771 0.799 2.065 2.132 |
| VASP | supercell | pbesol | 300 eV | 72 | one point | -1 | −319.40598 | 0.764 0.785 2.060 2.132 |
| VASP | supercell | pbesol | 300 eV | 72 | one point |  | −317.06433 | 0.889 0.918 2.229 2.254 |
